# A search for the first reaction for S227: MoXeO3

Its self-consistent runs, the preliminary ones and those for corrections included. Energies and band edges depend on the cutoff and k-points, and different programs and functionals share no zero
| Program | Functional | Cutoff (eV) | Cell | Å³/atom | k-points | Energy (eV) | Pressure (GPa) | Largest force (eV/Å) |
| --- | --- | --- | --- | --- | --- | --- | --- | --- |
| VASP | r2scan+rvv10 (spin) | 500 | Xe4 | 72.610 | 8 | −93.58586 |  | 0.0000 |
| VASP | r2scan+rvv10 | 600 | Xe4 | 57.810 | 4 | −93.69033 | −0.002 | 0.0000 |
| VASP | r2scan+rvv10 | 600 | Xe4 | 57.743 | 8 | −93.69119 | −0.000 | 0.0000 |
| VASP | r2scan+rvv10 | 600 | Xe4 | 57.743 | 16 | −93.69341 | −0.006 | 0.0000 |
| VASP | r2scan+rvv10 (spin) | 500 | Mo8O24 | 13.628 | 8 | −418.47208 |  | 0.2303 |
| VASP | r2scan+rvv10 | 600 | Mo8O24 | 12.760 | 5 | −418.72738 | 0.097 | 0.0213 |
| VASP | r2scan+rvv10 | 600 | Mo8O24 | 12.760 | 20 | −418.75493 | 0.045 | 0.0512 |
| VASP | r2scan+rvv10 (spin) | 500 | Mo4O12 | 12.693 | 10 | −208.95015 |  | 0.0631 |
| VASP | r2scan+rvv10 | 600 | Mo4O12 | 12.359 | 8 | −208.99247 | −0.015 | 0.0135 |
| VASP | r2scan+rvv10 | 600 | Mo4O12 | 12.359 | 32 | −209.00027 | −0.042 | 0.0364 |
| VASP | r2scan+rvv10 | 600 | O1H2 | 650.000 | 1 | −15.06425 | −0.002 | 0.0013 |
| VASP | r2scan+rvv10 | 600 | O1H2 | 650.000 | 1 | −15.06426 | −0.002 | 0.0012 |
| VASP | r2scan+rvv10 (spin) | 500 | H24O12 | 7.553 | 6 | −189.25167 |  | 0.1471 |
| VASP | r2scan+rvv10 | 600 | H24O12 | 7.623 | 6 | −189.36414 | 0.038 | 0.0126 |
| VASP | r2scan+rvv10 | 600 | H24O12 | 7.623 | 16 | −189.36403 | −0.232 | 0.0126 |
| VASP | r2scan+rvv10 (spin) | 500 | H24O12 | 7.799 | 6 | −189.14530 |  | 0.1302 |
| VASP | r2scan+rvv10 | 600 | H24O12 | 7.701 | 6 | −189.29031 | 0.011 | 0.0062 |
| VASP | r2scan+rvv10 | 600 | H24O12 | 7.701 | 18 | −189.29003 | −0.193 | 0.0065 |
| VASP | r2scan+rvv10 (spin) | 500 | H8O4 | 6.227 | 12 | −63.04217 |  | 0.1829 |
| VASP | r2scan+rvv10 | 600 | H8O4 | 6.065 | 12 | −63.09342 | 0.128 | 0.0228 |
| VASP | r2scan+rvv10 | 600 | H8O4 | 6.065 | 40 | −63.09322 | −0.156 | 0.0229 |
| VASP | r2scan+rvv10 (spin) | 500 | H4Mo2O8 | 11.565 | 19 | −135.88255 |  | 0.1696 |
| VASP | r2scan+rvv10 | 600 | H4Mo2O8 | 10.819 | 13 | −135.98347 | −0.034 | 0.0082 |
| VASP | r2scan+rvv10 | 600 | H4Mo2O8 | 10.829 | 14 | −135.98408 | 0.012 | 0.0023 |
| VASP | r2scan+rvv10 | 600 | H4Mo2O8 | 10.829 | 71 | −135.98396 | −0.089 | 0.0026 |
| VASP | r2scan+rvv10 (spin) | 500 | Mo4O12 | 13.665 | 10 | −209.17917 |  | 0.2299 |
| VASP | r2scan+rvv10 | 600 | Mo4O12 | 12.646 | 8 | −209.39444 | −0.119 | 0.0109 |
| VASP | r2scan+rvv10 | 600 | Mo4O12 | 12.620 | 8 | −209.39530 | 0.013 | 0.0112 |
| VASP | r2scan+rvv10 | 600 | Mo4O12 | 12.620 | 33 | −209.39897 | −0.002 | 0.0308 |
